# A search for the first reaction for F1-1: KRb3Ca6Au2F18

Its self-consistent runs, the preliminary ones and those for corrections included. Energies and band edges depend on the cutoff and k-points, and different programs and functionals share no zero
| Program | Functional | Cutoff (eV) | Cell | Å³/atom | k-points | Energy (eV) | Pressure (GPa) | Largest force (eV/Å) |
| --- | --- | --- | --- | --- | --- | --- | --- | --- |
| VASP | r2scan+rvv10 (spin) | 500 | Ca1F2 | 13.533 | 10 | −30.16720 |  | 0.0000 |
| VASP | r2scan+rvv10 | 600 | Ca1F2 | 13.219 | 8 | −30.17696 | 0.033 | 0.0000 |
| VASP | r2scan+rvv10 | 600 | Ca1F2 | 13.219 | 29 | −30.17706 | 0.017 | 0.0000 |
| VASP | r2scan+rvv10 (spin) | 500 | K1F1 | 18.802 | 10 | −16.90107 |  | 0.0000 |
| VASP | r2scan+rvv10 | 600 | K1F1 | 18.371 | 10 | −16.90203 | 0.036 | 0.0000 |
| VASP | r2scan+rvv10 | 600 | K1F1 | 18.371 | 29 | −16.90196 | 0.000 | 0.0000 |
| VASP | r2scan+rvv10 (spin) | 500 | K2Au2F8 | 16.993 | 6 | −161.17452 |  | 0.0229 |
| VASP | r2scan+rvv10 | 600 | K2Au2F8 | 16.448 | 5 | −161.18798 | 0.047 | 0.0065 |
| VASP | r2scan+rvv10 | 600 | K2Au2F8 | 16.448 | 18 | −161.18787 | 0.052 | 0.0057 |
| VASP | r2scan+rvv10 (spin) | 500 | Rb1Ca1F3 | 17.588 | 8 | −54.77067 |  | 0.0000 |
| VASP | r2scan+rvv10 | 600 | Rb1Ca1F3 | 17.333 | 6 | −54.78184 | −0.008 | 0.0000 |
| VASP | r2scan+rvv10 | 600 | Rb1Ca1F3 | 17.333 | 19 | −54.78236 | −0.062 | 0.0000 |
| VASP | r2scan+rvv10 (spin) | 500 | Rb4Ca4F12 | 17.568 | 8 | −219.20871 |  | 0.0180 |
| VASP | r2scan+rvv10 | 600 | Rb4Ca4F12 | 17.202 | 5 | −219.17446 | −0.019 | 0.0074 |
| VASP | r2scan+rvv10 | 600 | Rb4Ca4F12 | 17.202 | 20 | −219.17476 | −0.026 | 0.0067 |
| VASP | r2scan+rvv10 (spin) | 500 | Au7Pt1 | 17.429 | 8 | −396.81046 |  | 0.0000 |
| VASP | r2scan+rvv10 | 600 | Au7Pt1 | 16.981 | 8 | −396.89759 | −0.021 | 0.0000 |
| VASP | r2scan+rvv10 (spin) | 500 | Au7Pt1 | 16.981 | 16 | −396.99679 |  | 0.0000 |
| VASP | r2scan+rvv10 | 500 | Au7Pt1 | 16.981 | 16 | −396.99680 |  | 0.0000 |
| VASP | r2scan+rvv10 | 600 | Au7Pt1 | 16.981 | 20 | −397.03831 | −0.234 | 0.0000 |
| VASP | r2scan+rvv10 (spin) | 500 | Pt5Au1 | 15.772 | 12 | −304.53677 |  | 0.1507 |
| VASP | r2scan+rvv10 (spin) | 600 | Pt5Au1 | 15.513 | 20 | −304.58250 | 0.039 | 0.0080 |
| VASP | r2scan+rvv10 | 500 | Pt5Au1 | 15.513 | 40 | −304.53428 |  | 0.0761 |
| VASP | r2scan+rvv10 (spin) | 500 | Pt5Au1 | 15.513 | 40 | −304.53429 |  | 0.0744 |
| VASP | r2scan+rvv10 (spin) | 500 | Pt5Au1 | 15.513 | 40 | −304.53418 |  | 0.0732 |
| VASP | r2scan+rvv10 (spin) | 500 | Pt5Au1 | 15.513 | 40 | −304.53429 |  | 0.0739 |
| VASP | r2scan+rvv10 (spin) | 500 | Pt5Au1 | 15.513 | 40 | −304.53428 |  | 0.0731 |
| VASP | r2scan+rvv10 (spin) | 500 | Pt5Au1 | 15.513 | 40 | −304.53429 |  | 0.0737 |
| VASP | r2scan+rvv10 (spin) | 600 | Pt5Au1 | 15.513 | 63 | −304.57928 | −0.318 | 0.0351 |
| VASP | r2scan+rvv10 (spin) | 600 | Pt5Au1 | 15.513 | 63 | −304.57930 | −0.311 | 0.0357 |
| VASP | r2scan+rvv10 (spin) | 500 | Rb2Pt1F6 | 16.218 | 10 | −121.43143 |  | 0.0344 |
| VASP | r2scan+rvv10 | 600 | Rb2Pt1F6 | 15.710 | 10 | −121.42222 | 0.055 | 0.0116 |
| VASP | r2scan+rvv10 | 600 | Rb2Pt1F6 | 15.710 | 26 | −121.42263 | 0.005 | 0.0117 |
| VASP | r2scan+rvv10 (spin) | 500 | Au1Pt3 | 15.907 | 14 | −202.38239 |  | 0.0312 |
| VASP | r2scan+rvv10 (spin) | 600 | Au1Pt3 | 15.594 | 20 | −202.47392 | −0.028 | 0.0005 |
| VASP | r2scan+rvv10 | 500 | Au1Pt3 | 15.594 | 49 | −202.45667 |  | 0.0950 |
| VASP | r2scan+rvv10 (spin) | 500 | Au1Pt3 | 15.594 | 49 | −202.45667 |  | 0.0940 |
| VASP | r2scan+rvv10 (spin) | 500 | Au1Pt3 | 15.594 | 49 | −202.45667 |  | 0.0948 |
| VASP | r2scan+rvv10 (spin) | 600 | Au1Pt3 | 15.594 | 198 | −202.48106 | 0.649 | 0.0845 |
| VASP | r2scan+rvv10 (spin) | 600 | Au1Pt3 | 15.594 | 198 | −202.48106 | 0.656 | 0.0838 |
| VASP | r2scan+rvv10 (spin) | 600 | Au1Pt3 | 15.636 | 198 | −202.48553 | −0.048 | 0.0070 |
| VASP | r2scan+rvv10 (spin) | 500 | Pt1Au8 | 17.503 | 9 | −446.54345 |  | 0.0166 |
| VASP | r2scan+rvv10 | 600 | Pt1Au8 | 16.979 | 11 | −446.39844 | −0.071 | 0.0015 |
| VASP | r2scan+rvv10 (spin) | 500 | Pt1Au8 | 16.979 | 26 | −446.44258 |  | 0.0134 |
| VASP | r2scan+rvv10 | 500 | Pt1Au8 | 16.979 | 26 | −446.44259 |  | 0.0108 |
| VASP | r2scan+rvv10 | 600 | Pt1Au8 | 16.979 | 42 | −446.44081 | 0.267 | 0.0077 |
| VASP | r2scan+rvv10 (spin) | 500 | K2Pt1F6 | 14.621 | 12 | −105.93119 |  | 0.0475 |
| VASP | r2scan+rvv10 | 600 | K2Pt1F6 | 14.135 | 10 | −105.92970 | 0.087 | 0.0088 |
| VASP | r2scan+rvv10 | 600 | K2Pt1F6 | 14.135 | 27 | −105.92934 | 0.063 | 0.0089 |
